# Phonons of LuPt in DFT: LuTiFeIrPt

Calculated with VASP (r²SCAN+rVV10) and phonopy.

## The displacements

| Run | Atom | Displacement (Å) | Energy above the undisplaced cell (meV) | Restoring force over displacement (eV/Å²) | Electronic steps |
| --- | --- | --- | --- | --- | --- |
| 1 | Lu 1 | 0.0123 0.0158 0.0000 | 1.44 | 7.154 | 19 |
| 2 | Lu 1 | −0.0106 0.0000 0.0170 | 1.49 | 8.167 | 17 |
| 3 | Pt 33 | 0.0123 0.0158 0.0000 | 1.89 | 7.203 | 26 |
| 4 | Pt 33 | −0.0106 0.0000 0.0170 | 1.28 | 6.078 | 22 |
| 5 | Lu 1 | −0.0123 −0.0158 0.0000 | 1.46 | 7.189 | 21 |
| 6 | Lu 1 | 0.0106 0.0000 −0.0170 | 1.70 | 8.084 | 24 |
| 7 | Pt 33 | −0.0123 −0.0158 0.0000 | 0.86 | 7.355 | 37 |
| 8 | Pt 33 | 0.0106 0.0000 −0.0170 | 1.24 | 6.168 | 31 |

## The run that the report quotes

```
DAV:  18    -0.291552375083E+04   -0.49319E-04   -0.85384E-05 14984   0.361E-01    0.113E-01
DAV:  19    -0.291552377803E+04   -0.27206E-04   -0.53328E-05 19248   0.633E-02    0.113E-01
DAV:  20    -0.291552378145E+04   -0.34210E-05   -0.32879E-05 13536   0.988E-03    0.114E-01
DAV:  21    -0.291552377883E+04    0.26171E-05   -0.60154E-07  8104   0.115E-02    0.115E-01
DAV:  22    -0.291552378209E+04   -0.32596E-05   -0.61195E-07  8104   0.897E-03    0.113E-01
DAV:  23    -0.291552378559E+04   -0.34943E-05   -0.11919E-07  8104   0.133E-02    0.112E-01
DAV:  24    -0.291552378668E+04   -0.10946E-05   -0.26872E-07  8080   0.349E-03
   1 F= -.29155238E+04 E0= -.29154444E+04  d E =-.158730E+00
```

```
  FREE ENERGIE OF THE ION-ELECTRON SYSTEM (eV)
  ---------------------------------------------------
  free  energy   TOTEN  =     -2915.52378668 eV

  energy  without entropy=    -2915.36505689  energy(sigma->0) =    -2915.44442179
 POSITION                                       TOTAL-FORCE (eV/Angst)
 -----------------------------------------------------------------------------------
     -5.58154     12.07214      3.49783        -0.083849     -0.000000      0.142291
      1.23161      7.68227      3.51481         0.003054     -0.000790      0.008457
      1.23161     12.07214      3.51481         0.004328     -0.000000      0.007009
     -5.59211      7.68227      3.51481         0.003054      0.000790      0.008457
     -5.59211     12.07214      8.99598         0.000959     -0.000000      0.001644
     -5.59211     16.46201      8.99598         0.003887     -0.000135      0.005852
     -5.59211      3.29240      8.99598         0.004162     -0.000000      0.003881
     -5.59211      7.68227      8.99598         0.003887      0.000135      0.005852
     -1.23161      9.87721      1.96637        -0.002724     -0.003638     -0.007392
     -1.23161     14.26708      1.96637        -0.002724      0.003638     -0.007392
     -1.23161      1.09747      1.96637        -0.005195     -0.001476     -0.004819
     -1.23161      5.48734      1.96637        -0.005195      0.001476     -0.004819
     -1.23161      9.87721      7.44754        -0.003645     -0.001090     -0.005731
     -8.05533      5.48734      7.44754        -0.003645      0.001090     -0.005731
     -8.05533      9.87721      7.44754        -0.001033      0.004130     -0.008732
     -1.23161      5.48734      7.44754        -0.001033     -0.004130     -0.008732
     -4.64347      9.87721      0.77422         0.003939     -0.012364     -0.006705
      2.18025      5.48734      0.77422         0.003939      0.012364     -0.006705
      2.18025      9.87721      0.77422        -0.000881     -0.000628      0.004718
     -4.64347      5.48734      0.77422        -0.000881      0.000628      0.004718
     -4.64347      9.87721      6.25540        -0.005866      0.006477      0.000343
     -4.64347     14.26708      6.25540        -0.005866     -0.006477      0.000343
     -4.64347      1.09747      6.25540        -0.002237     -0.000866      0.006467
     -4.64347      5.48734      6.25540        -0.002237      0.000866      0.006467
     -2.18025     12.07214      4.70695         0.006056     -0.000000     -0.003311
     -2.18025     16.46201      4.70695         0.003452      0.004993     -0.003718
     -2.18025      3.29240      4.70695         0.017217     -0.000000     -0.010516
     -2.18025      7.68227      4.70695         0.003452     -0.004993     -0.003718
     -2.18025     12.07214     10.18813        -0.001740     -0.000000     -0.008068
     -9.00397      7.68227     10.18813         0.001743     -0.000090     -0.006689
     -9.00397     12.07214     10.18813         0.003083     -0.000000     -0.009713
     -2.18025      7.68227     10.18813         0.001743      0.000090     -0.006689
      0.30721      3.29240      0.85869        -0.064591      0.000000     -0.064164
      0.30721      7.68227      0.85869        -0.056414      0.001870     -0.031285
      0.30721     12.07214      0.85869        -0.055745      0.000000     -0.029791
      0.30721     16.46201      0.85869        -0.056414     -0.001870     -0.031285
     -6.51651     12.07214      6.33987        -0.051879      0.000000     -0.057999
      0.30721      7.68227      6.33987        -0.056636     -0.000026     -0.026969
      0.30721     12.07214      6.33987        -0.056855      0.000000     -0.028068
     -6.51651      7.68227      6.33987        -0.056636      0.000026     -0.026969
     -0.30721      9.87721      4.62248         0.056193      0.000171      0.029729
     -7.13093      5.48734      4.62248         0.056193     -0.000171      0.029729
     -7.13093      9.87721      4.62248         0.069825      0.018650      0.022924
     -0.30721      5.48734      4.62248         0.069825     -0.018650      0.022924
     -7.13093      1.09747     10.10366         0.054323      0.000080      0.028829
     -7.13093      5.48734     10.10366         0.054323     -0.000080      0.028829
     -7.13093      9.87721     10.10366         0.056214     -0.001553      0.030591
     -7.13093     14.26708     10.10366         0.056214      0.001553      0.030591
     -3.71907      9.87721      3.59928         0.064162     -0.010327     -0.030720
     -3.71907     14.26708      3.59928         0.064162      0.010327     -0.030720
      3.10465      9.87721      3.59928         0.055902      0.002401     -0.031580
     -3.71907      5.48734      3.59928         0.055902     -0.002401     -0.031580
     -3.71907      9.87721      9.08045         0.057133     -0.000794     -0.026471
     -3.71907     14.26708      9.08045         0.057133      0.000794     -0.026471
    -10.54279      9.87721      9.08045         0.057202     -0.000064     -0.029041
     -3.71907      5.48734      9.08045         0.057202      0.000064     -0.029041
     -3.10465     12.07214      1.88190        -0.030941      0.000000      0.012834
      3.71907      7.68227      1.88190        -0.056587      0.002930      0.026540
     -3.10465      3.29240      1.88190        -0.057761     -0.000000      0.027727
     -3.10465      7.68227      1.88190        -0.056587     -0.002930      0.026540
     -3.10465     12.07214      7.36307        -0.055181     -0.000000      0.032280
     -9.92837      7.68227      7.36307        -0.056006     -0.000829      0.032456
     -3.10465      3.29240      7.36307        -0.056877     -0.000000      0.029859
     -3.10465      7.68227      7.36307        -0.056006      0.000829      0.032456
 -----------------------------------------------------------------------------------
    total drift:                               -0.001119     -0.000000      0.002562
```

## Frequencies at the wave vectors that the supercell holds, in THz

(0.500, 0.000, 0.000): 1.14 1.14 1.96 1.96 2.08 2.08 2.26 2.26 2.71 2.71 2.99 2.99 3.28 3.28 3.34 3.34 3.45 3.45 3.59 3.59 4.07 4.07 4.30 4.30

(−0.250, 0.250, 0.500): 1.21 1.21 1.69 1.69 2.11 2.11 2.54 2.54 2.81 2.81 3.01 3.01 3.16 3.16 3.28 3.28 3.58 3.58 3.84 3.84 4.08 4.08 4.20 4.20

(0.500, 0.500, 0.000): 1.25 1.25 2.12 2.12 2.29 2.29 2.56 2.56 2.62 2.62 2.79 2.79 2.83 2.83 3.31 3.31 3.81 3.81 3.99 3.99 4.05 4.05 4.28 4.28

(0.000, 0.500, 0.000): 1.50 1.50 1.60 1.60 2.19 2.19 2.61 2.61 2.92 2.92 2.96 2.96 3.19 3.19 3.29 3.29 3.68 3.68 3.80 3.80 4.05 4.05 4.24 4.24

Further known sources of error: the electrons' incomplete convergence.
